# Phonons of S1 in DFT: ZnSb12O19

Calculated with VASP (r²SCAN+rVV10) and phonopy.

## The displacements

| Run | Atom | Displacement (Å) | Energy above the undisplaced cell (meV) | Restoring force over displacement (eV/Å²) | Electronic steps |
| --- | --- | --- | --- | --- | --- |
| 1 | O 1 | 0.0200 −0.0000 −0.0000 | 3.49 | 17.387 | 14 |
| 2 | O 1 | 0.0018 0.0199 −0.0000 | 0.98 | 3.463 | 13 |
| 3 | O 1 | 0.0050 0.0069 0.0181 | 2.37 | 10.916 | 14 |
| 4 | O 2 | 0.0200 −0.0000 −0.0000 | 4.65 | 21.410 | 14 |
| 5 | O 2 | 0.0018 0.0199 −0.0000 | 0.17 | 4.146 | 13 |
| 6 | O 2 | 0.0050 0.0069 0.0181 | 0.91 | 8.305 | 13 |
| 7 | O 3 | 0.0200 −0.0000 −0.0000 | 3.07 | 14.172 | 14 |
| 8 | O 3 | 0.0018 0.0199 −0.0000 | 1.32 | 5.612 | 13 |
| 9 | O 3 | 0.0050 0.0069 0.0181 | 6.72 | 22.526 | 13 |
| 10 | O 4 | 0.0200 −0.0000 −0.0000 | −0.28 | 3.630 | 13 |
| 11 | O 4 | 0.0018 0.0199 −0.0000 | 2.19 | 11.411 | 13 |
| 12 | O 4 | 0.0050 0.0069 0.0181 | 0.97 | 11.187 | 13 |
| 13 | O 5 | 0.0200 −0.0000 −0.0000 | 3.95 | 18.535 | 14 |
| 14 | O 5 | 0.0018 0.0199 −0.0000 | 1.06 | 2.781 | 14 |
| 15 | O 5 | 0.0050 0.0069 0.0181 | 2.65 | 11.548 | 14 |
| 16 | O 6 | 0.0200 −0.0000 −0.0000 | 2.07 | 11.966 | 13 |
| 17 | O 6 | 0.0018 0.0199 −0.0000 | 3.32 | 22.769 | 13 |
| 18 | O 6 | 0.0050 0.0069 0.0181 | 3.20 | 12.950 | 13 |
| 19 | O 7 | 0.0200 −0.0000 −0.0000 | 0.34 | 2.750 | 14 |
| 20 | O 7 | 0.0018 0.0199 −0.0000 | 4.39 | 25.511 | 14 |
| 21 | O 7 | 0.0050 0.0069 0.0181 | 1.82 | 5.801 | 13 |
| 22 | O 8 | 0.0200 −0.0000 −0.0000 | 4.19 | 21.657 | 16 |
| 23 | O 8 | 0.0018 0.0199 −0.0000 | 0.73 | 3.661 | 14 |
| 24 | O 8 | 0.0050 0.0069 0.0181 | 1.68 | 9.171 | 13 |
| 25 | O 9 | 0.0200 −0.0000 −0.0000 | 0.54 | 10.981 | 15 |
| 26 | O 9 | 0.0018 0.0199 −0.0000 | 1.69 | 14.951 | 14 |
| 27 | O 9 | 0.0050 0.0069 0.0181 | 2.71 | 9.255 | 14 |
| 28 | O 10 | 0.0200 −0.0000 −0.0000 | 3.18 | 10.548 | 13 |
| 29 | O 10 | 0.0018 0.0199 −0.0000 | 4.51 | 20.318 | 14 |
| 30 | O 10 | 0.0050 0.0069 0.0181 | 3.07 | 14.341 | 14 |
| 31 | O 11 | 0.0200 −0.0000 −0.0000 | 1.07 | 9.848 | 15 |
| 32 | O 11 | 0.0018 0.0199 −0.0000 | 2.55 | 18.446 | 16 |
| 33 | O 11 | 0.0050 0.0069 0.0181 | 0.92 | 9.135 | 14 |
| 34 | O 12 | 0.0200 −0.0000 −0.0000 | 3.25 | 10.239 | 13 |
| 35 | O 12 | 0.0018 0.0199 −0.0000 | 4.70 | 18.303 | 14 |
| 36 | O 12 | 0.0050 0.0069 0.0181 | 3.34 | 17.948 | 13 |
| 37 | O 13 | 0.0200 −0.0000 −0.0000 | 5.33 | 21.608 | 13 |
| 38 | O 13 | 0.0018 0.0199 −0.0000 | 0.10 | 8.540 | 15 |
| 39 | O 13 | 0.0050 0.0069 0.0181 | 1.98 | 7.125 | 14 |
| 40 | O 14 | 0.0200 −0.0000 −0.0000 | 1.64 | 7.064 | 14 |
| 41 | O 14 | 0.0018 0.0199 −0.0000 | 2.49 | 14.118 | 14 |
| 42 | O 14 | 0.0050 0.0069 0.0181 | 2.83 | 13.947 | 13 |
| 43 | O 15 | 0.0200 −0.0000 −0.0000 | 3.42 | 15.907 | 13 |
| 44 | O 15 | 0.0018 0.0199 −0.0000 | 1.64 | 4.199 | 15 |
| 45 | O 15 | 0.0050 0.0069 0.0181 | 3.03 | 13.060 | 14 |
| 46 | O 16 | 0.0200 −0.0000 −0.0000 | 1.45 | 4.784 | 15 |
| 47 | O 16 | 0.0018 0.0199 −0.0000 | 2.76 | 13.590 | 14 |
| 48 | O 16 | 0.0050 0.0069 0.0181 | 3.61 | 16.361 | 15 |
| 49 | O 17 | 0.0200 −0.0000 −0.0000 | 0.85 | 6.549 | 14 |
| 50 | O 17 | 0.0018 0.0199 −0.0000 | 0.53 | 5.617 | 14 |
| 51 | O 17 | 0.0050 0.0069 0.0181 | 2.20 | 16.696 | 13 |
| 52 | O 18 | 0.0200 −0.0000 −0.0000 | 2.74 | 8.339 | 14 |
| 53 | O 18 | 0.0018 0.0199 −0.0000 | 8.24 | 24.787 | 13 |
| 54 | O 18 | 0.0050 0.0069 0.0181 | 1.49 | 6.416 | 14 |
| 55 | O 19 | 0.0200 −0.0000 −0.0000 | 4.04 | 18.642 | 14 |
| 56 | O 19 | 0.0018 0.0199 −0.0000 | 2.36 | 9.172 | 13 |
| 57 | O 19 | 0.0050 0.0069 0.0181 | 2.83 | 11.535 | 14 |
| 58 | O 20 | 0.0200 −0.0000 −0.0000 | 2.81 | 15.417 | 14 |
| 59 | O 20 | 0.0018 0.0199 −0.0000 | 1.44 | 3.427 | 13 |
| 60 | O 20 | 0.0050 0.0069 0.0181 | 3.79 | 12.711 | 15 |
| 61 | O 21 | 0.0200 −0.0000 −0.0000 | 1.06 | 9.260 | 13 |
| 62 | O 21 | 0.0018 0.0199 −0.0000 | 6.95 | 21.367 | 14 |
| 63 | O 21 | 0.0050 0.0069 0.0181 | 3.37 | 15.295 | 14 |
| 64 | O 22 | 0.0200 −0.0000 −0.0000 | 3.61 | 17.559 | 14 |
| 65 | O 22 | 0.0018 0.0199 −0.0000 | 1.63 | 6.525 | 14 |
| 66 | O 22 | 0.0050 0.0069 0.0181 | 4.99 | 12.485 | 13 |
| 67 | O 23 | 0.0200 −0.0000 −0.0000 | −0.29 | 3.062 | 14 |
| 68 | O 23 | 0.0018 0.0199 −0.0000 | 3.33 | 25.203 | 13 |
| 69 | O 23 | 0.0050 0.0069 0.0181 | 0.25 | 10.964 | 14 |
| 70 | O 24 | 0.0200 −0.0000 −0.0000 | 3.86 | 20.301 | 15 |
| 71 | O 24 | 0.0018 0.0199 −0.0000 | 0.46 | 3.189 | 14 |
| 72 | O 24 | 0.0050 0.0069 0.0181 | 2.35 | 12.402 | 14 |
| 73 | O 25 | 0.0200 −0.0000 −0.0000 | 1.69 | 9.200 | 13 |
| 74 | O 25 | 0.0018 0.0199 −0.0000 | 2.56 | 21.184 | 13 |
| 75 | O 25 | 0.0050 0.0069 0.0181 | 2.77 | 10.954 | 13 |
| 76 | O 26 | 0.0200 −0.0000 −0.0000 | 1.89 | 5.345 | 15 |
| 77 | O 26 | 0.0018 0.0199 −0.0000 | 3.07 | 27.216 | 13 |
| 78 | O 26 | 0.0050 0.0069 0.0181 | 1.12 | 6.212 | 14 |
| 79 | O 27 | 0.0200 −0.0000 −0.0000 | 4.45 | 24.318 | 13 |
| 80 | O 27 | 0.0018 0.0199 −0.0000 | 1.17 | 6.976 | 14 |
| 81 | O 27 | 0.0050 0.0069 0.0181 | 2.34 | 11.316 | 15 |
| 82 | O 28 | 0.0200 −0.0000 −0.0000 | 1.30 | 11.253 | 13 |
| 83 | O 28 | 0.0018 0.0199 −0.0000 | 1.36 | 9.173 | 14 |
| 84 | O 28 | 0.0050 0.0069 0.0181 | 2.53 | 9.455 | 14 |
| 85 | O 29 | 0.0200 −0.0000 −0.0000 | 3.04 | 12.675 | 14 |
| 86 | O 29 | 0.0018 0.0199 −0.0000 | 4.72 | 18.913 | 14 |
| 87 | O 29 | 0.0050 0.0069 0.0181 | 2.49 | 14.660 | 14 |
| 88 | O 30 | 0.0200 −0.0000 −0.0000 | 4.39 | 14.576 | 13 |
| 89 | O 30 | 0.0018 0.0199 −0.0000 | 0.53 | 5.242 | 13 |
| 90 | O 30 | 0.0050 0.0069 0.0181 | 2.59 | 8.628 | 13 |
| 91 | O 31 | 0.0200 −0.0000 −0.0000 | 3.54 | 15.845 | 14 |
| 92 | O 31 | 0.0018 0.0199 −0.0000 | −0.36 | 3.346 | 13 |
| 93 | O 31 | 0.0050 0.0069 0.0181 | 0.59 | 13.312 | 16 |
| 94 | O 32 | 0.0200 −0.0000 −0.0000 | 3.27 | 14.587 | 14 |
| 95 | O 32 | 0.0018 0.0199 −0.0000 | 0.92 | 9.833 | 13 |
| 96 | O 32 | 0.0050 0.0069 0.0181 | 1.04 | 13.883 | 16 |
| 97 | O 33 | 0.0200 −0.0000 −0.0000 | 1.55 | 10.979 | 14 |
| 98 | O 33 | 0.0018 0.0199 −0.0000 | 1.90 | 10.231 | 16 |
| 99 | O 33 | 0.0050 0.0069 0.0181 | 5.01 | 19.903 | 15 |
| 100 | O 34 | 0.0200 −0.0000 −0.0000 | 0.83 | 6.032 | 14 |
| 101 | O 34 | 0.0018 0.0199 −0.0000 | 3.68 | 15.881 | 14 |
| 102 | O 34 | 0.0050 0.0069 0.0181 | 2.40 | 9.978 | 14 |
| 103 | O 35 | 0.0200 −0.0000 −0.0000 | 0.59 | 3.713 | 13 |
| 104 | O 35 | 0.0018 0.0199 −0.0000 | 4.79 | 26.735 | 13 |
| 105 | O 35 | 0.0050 0.0069 0.0181 | 1.46 | 8.329 | 16 |
| 106 | O 36 | 0.0200 −0.0000 −0.0000 | 2.52 | 15.609 | 13 |
| 107 | O 36 | 0.0018 0.0199 −0.0000 | 1.35 | 4.587 | 15 |
| 108 | O 36 | 0.0050 0.0069 0.0181 | 2.92 | 17.912 | 15 |
| 109 | O 37 | 0.0200 −0.0000 −0.0000 | 1.23 | 5.734 | 14 |
| 110 | O 37 | 0.0018 0.0199 −0.0000 | 4.62 | 18.252 | 14 |
| 111 | O 37 | 0.0050 0.0069 0.0181 | 1.54 | 10.174 | 14 |
| 112 | O 38 | 0.0200 −0.0000 −0.0000 | 4.33 | 22.307 | 15 |
| 113 | O 38 | 0.0018 0.0199 −0.0000 | 1.57 | 3.828 | 14 |
| 114 | O 38 | 0.0050 0.0069 0.0181 | 2.43 | 11.196 | 13 |
| 115 | Zn 39 | 0.0200 −0.0000 −0.0000 | 3.01 | 15.452 | 14 |
| 116 | Zn 39 | 0.0018 0.0199 −0.0000 | 2.17 | 8.747 | 13 |
| 117 | Zn 39 | 0.0050 0.0069 0.0181 | 2.68 | 11.290 | 14 |
| 118 | Zn 40 | 0.0200 −0.0000 −0.0000 | 2.23 | 9.886 | 13 |
| 119 | Zn 40 | 0.0018 0.0199 −0.0000 | 2.79 | 13.209 | 14 |
| 120 | Zn 40 | 0.0050 0.0069 0.0181 | 1.57 | 7.477 | 14 |
| 121 | Sb 41 | 0.0200 −0.0000 −0.0000 | 2.39 | 13.445 | 13 |
| 122 | Sb 41 | 0.0018 0.0199 −0.0000 | 6.01 | 20.522 | 14 |
| 123 | Sb 41 | 0.0050 0.0069 0.0181 | 3.43 | 19.456 | 15 |
| 124 | Sb 42 | 0.0200 −0.0000 −0.0000 | 3.97 | 22.695 | 13 |
| 125 | Sb 42 | 0.0018 0.0199 −0.0000 | 3.08 | 15.169 | 15 |
| 126 | Sb 42 | 0.0050 0.0069 0.0181 | 1.51 | 17.209 | 13 |
| 127 | Sb 43 | 0.0200 −0.0000 −0.0000 | 4.04 | 23.349 | 14 |
| 128 | Sb 43 | 0.0018 0.0199 −0.0000 | 3.13 | 15.012 | 15 |
| 129 | Sb 43 | 0.0050 0.0069 0.0181 | 3.57 | 18.733 | 16 |
| 130 | Sb 44 | 0.0200 −0.0000 −0.0000 | 3.15 | 15.300 | 14 |
| 131 | Sb 44 | 0.0018 0.0199 −0.0000 | 3.61 | 23.890 | 13 |
| 132 | Sb 44 | 0.0050 0.0069 0.0181 | 5.38 | 19.063 | 13 |
| 133 | Sb 45 | 0.0200 −0.0000 −0.0000 | 2.88 | 16.083 | 13 |
| 134 | Sb 45 | 0.0018 0.0199 −0.0000 | 4.80 | 26.884 | 14 |
| 135 | Sb 45 | 0.0050 0.0069 0.0181 | 3.71 | 22.412 | 14 |
| 136 | Sb 46 | 0.0200 −0.0000 −0.0000 | 2.13 | 14.411 | 13 |
| 137 | Sb 46 | 0.0018 0.0199 −0.0000 | 4.00 | 17.478 | 13 |
| 138 | Sb 46 | 0.0050 0.0069 0.0181 | 3.26 | 18.115 | 14 |
| 139 | Sb 47 | 0.0200 −0.0000 −0.0000 | 2.58 | 12.655 | 13 |
| 140 | Sb 47 | 0.0018 0.0199 −0.0000 | 5.16 | 20.028 | 15 |
| 141 | Sb 47 | 0.0050 0.0069 0.0181 | 3.77 | 18.672 | 14 |
| 142 | Sb 48 | 0.0200 −0.0000 −0.0000 | 3.95 | 17.475 | 14 |
| 143 | Sb 48 | 0.0018 0.0199 −0.0000 | 4.70 | 18.847 | 15 |
| 144 | Sb 48 | 0.0050 0.0069 0.0181 | 4.56 | 19.822 | 13 |
| 145 | Sb 49 | 0.0200 −0.0000 −0.0000 | 2.51 | 11.434 | 13 |
| 146 | Sb 49 | 0.0018 0.0199 −0.0000 | 1.00 | 21.808 | 13 |
| 147 | Sb 49 | 0.0050 0.0069 0.0181 | 3.62 | 22.814 | 13 |
| 148 | Sb 50 | 0.0200 −0.0000 −0.0000 | 3.10 | 16.820 | 13 |
| 149 | Sb 50 | 0.0018 0.0199 −0.0000 | 3.85 | 18.100 | 13 |
| 150 | Sb 50 | 0.0050 0.0069 0.0181 | 2.56 | 16.332 | 14 |
| 151 | Sb 51 | 0.0200 −0.0000 −0.0000 | 3.36 | 15.540 | 14 |
| 152 | Sb 51 | 0.0018 0.0199 −0.0000 | 2.26 | 18.800 | 14 |
| 153 | Sb 51 | 0.0050 0.0069 0.0181 | 2.85 | 16.202 | 13 |
| 154 | Sb 52 | 0.0200 −0.0000 −0.0000 | 5.00 | 24.369 | 13 |
| 155 | Sb 52 | 0.0018 0.0199 −0.0000 | 4.46 | 23.414 | 14 |
| 156 | Sb 52 | 0.0050 0.0069 0.0181 | 1.90 | 15.323 | 14 |
| 157 | Sb 53 | 0.0200 −0.0000 −0.0000 | 3.31 | 19.787 | 13 |
| 158 | Sb 53 | 0.0018 0.0199 −0.0000 | 8.58 | 21.290 | 14 |
| 159 | Sb 53 | 0.0050 0.0069 0.0181 | 4.15 | 17.558 | 14 |
| 160 | Sb 54 | 0.0200 −0.0000 −0.0000 | 3.44 | 20.325 | 14 |
| 161 | Sb 54 | 0.0018 0.0199 −0.0000 | 5.46 | 18.276 | 14 |
| 162 | Sb 54 | 0.0050 0.0069 0.0181 | 1.59 | 15.765 | 13 |
| 163 | Sb 55 | 0.0200 −0.0000 −0.0000 | 3.97 | 18.253 | 14 |
| 164 | Sb 55 | 0.0018 0.0199 −0.0000 | 3.52 | 16.504 | 13 |
| 165 | Sb 55 | 0.0050 0.0069 0.0181 | 4.86 | 18.678 | 14 |
| 166 | Sb 56 | 0.0200 −0.0000 −0.0000 | 3.08 | 15.530 | 13 |
| 167 | Sb 56 | 0.0018 0.0199 −0.0000 | 2.64 | 25.308 | 15 |
| 168 | Sb 56 | 0.0050 0.0069 0.0181 | 4.30 | 19.524 | 14 |
| 169 | Sb 57 | 0.0200 −0.0000 −0.0000 | 5.35 | 22.181 | 14 |
| 170 | Sb 57 | 0.0018 0.0199 −0.0000 | 3.75 | 20.851 | 13 |
| 171 | Sb 57 | 0.0050 0.0069 0.0181 | 2.88 | 15.731 | 16 |
| 172 | Sb 58 | 0.0200 −0.0000 −0.0000 | 4.56 | 15.420 | 14 |
| 173 | Sb 58 | 0.0018 0.0199 −0.0000 | 5.17 | 24.158 | 14 |
| 174 | Sb 58 | 0.0050 0.0069 0.0181 | 1.89 | 14.299 | 14 |
| 175 | Sb 59 | 0.0200 −0.0000 −0.0000 | 3.37 | 17.116 | 14 |
| 176 | Sb 59 | 0.0018 0.0199 −0.0000 | 2.15 | 12.017 | 14 |
| 177 | Sb 59 | 0.0050 0.0069 0.0181 | 3.45 | 17.493 | 15 |
| 178 | Sb 60 | 0.0200 −0.0000 −0.0000 | 2.69 | 15.623 | 14 |
| 179 | Sb 60 | 0.0018 0.0199 −0.0000 | 4.80 | 22.465 | 14 |
| 180 | Sb 60 | 0.0050 0.0069 0.0181 | 3.88 | 18.390 | 14 |
| 181 | Sb 61 | 0.0200 −0.0000 −0.0000 | 4.61 | 19.409 | 14 |
| 182 | Sb 61 | 0.0018 0.0199 −0.0000 | 4.25 | 17.929 | 14 |
| 183 | Sb 61 | 0.0050 0.0069 0.0181 | 5.13 | 21.356 | 13 |
| 184 | Sb 62 | 0.0200 −0.0000 −0.0000 | 2.64 | 18.637 | 14 |
| 185 | Sb 62 | 0.0018 0.0199 −0.0000 | 3.61 | 20.169 | 13 |
| 186 | Sb 62 | 0.0050 0.0069 0.0181 | 4.01 | 14.902 | 13 |
| 187 | Sb 63 | 0.0200 −0.0000 −0.0000 | 4.03 | 15.851 | 13 |
| 188 | Sb 63 | 0.0018 0.0199 −0.0000 | 2.89 | 13.750 | 13 |
| 189 | Sb 63 | 0.0050 0.0069 0.0181 | 3.10 | 15.808 | 13 |
| 190 | Sb 64 | 0.0200 −0.0000 −0.0000 | 3.92 | 18.242 | 13 |
| 191 | Sb 64 | 0.0018 0.0199 −0.0000 | 4.00 | 19.521 | 15 |
| 192 | Sb 64 | 0.0050 0.0069 0.0181 | 3.39 | 14.646 | 16 |
| 193 | O 1 | −0.0200 0.0000 0.0000 | 3.48 | 17.449 | 14 |
| 194 | O 1 | −0.0018 −0.0199 0.0000 | 0.40 | 3.418 | 14 |
| 195 | O 1 | −0.0050 −0.0069 −0.0181 | 1.95 | 10.698 | 15 |
| 196 | O 2 | −0.0200 0.0000 0.0000 | 3.87 | 21.104 | 14 |
| 197 | O 2 | −0.0018 −0.0199 0.0000 | 1.46 | 4.016 | 14 |
| 198 | O 2 | −0.0050 −0.0069 −0.0181 | 2.47 | 8.553 | 13 |
| 199 | O 3 | −0.0200 0.0000 0.0000 | 2.58 | 14.058 | 13 |
| 200 | O 3 | −0.0018 −0.0199 0.0000 | 0.93 | 5.621 | 14 |
| 201 | O 3 | −0.0050 −0.0069 −0.0181 | 2.15 | 21.839 | 13 |
| 202 | O 4 | −0.0200 0.0000 0.0000 | 1.74 | 3.629 | 14 |
| 203 | O 4 | −0.0018 −0.0199 0.0000 | 2.25 | 10.793 | 13 |
| 204 | O 4 | −0.0050 −0.0069 −0.0181 | 3.47 | 10.992 | 13 |
| 205 | O 5 | −0.0200 0.0000 0.0000 | 3.27 | 17.595 | 15 |
| 206 | O 5 | −0.0018 −0.0199 0.0000 | 0.07 | 2.838 | 15 |
| 207 | O 5 | −0.0050 −0.0069 −0.0181 | 1.92 | 11.276 | 14 |
| 208 | O 6 | −0.0200 0.0000 0.0000 | 2.82 | 12.518 | 14 |
| 209 | O 6 | −0.0018 −0.0199 0.0000 | 5.49 | 21.286 | 14 |
| 210 | O 6 | −0.0050 −0.0069 −0.0181 | 2.07 | 13.393 | 13 |
| 211 | O 7 | −0.0200 0.0000 0.0000 | 0.77 | 2.789 | 14 |
| 212 | O 7 | −0.0018 −0.0199 0.0000 | 5.64 | 24.645 | 13 |
| 213 | O 7 | −0.0050 −0.0069 −0.0181 | 0.53 | 5.955 | 13 |
| 214 | O 8 | −0.0200 0.0000 0.0000 | 4.22 | 20.419 | 13 |
| 215 | O 8 | −0.0018 −0.0199 0.0000 | 0.74 | 3.670 | 13 |
| 216 | O 8 | −0.0050 −0.0069 −0.0181 | 1.99 | 9.182 | 14 |
| 217 | O 9 | −0.0200 0.0000 0.0000 | 3.82 | 10.804 | 14 |
| 218 | O 9 | −0.0018 −0.0199 0.0000 | 4.15 | 14.319 | 14 |
| 219 | O 9 | −0.0050 −0.0069 −0.0181 | 0.97 | 9.126 | 14 |
| 220 | O 10 | −0.0200 0.0000 0.0000 | 0.97 | 10.206 | 14 |
| 221 | O 10 | −0.0018 −0.0199 0.0000 | 3.67 | 20.629 | 13 |
| 222 | O 10 | −0.0050 −0.0069 −0.0181 | 2.70 | 14.516 | 13 |
| 223 | O 11 | −0.0200 0.0000 0.0000 | 2.82 | 9.610 | 14 |
| 224 | O 11 | −0.0018 −0.0199 0.0000 | 4.53 | 16.968 | 14 |
| 225 | O 11 | −0.0050 −0.0069 −0.0181 | 2.72 | 9.069 | 13 |
| 226 | O 12 | −0.0200 0.0000 0.0000 | 0.87 | 10.316 | 14 |
| 227 | O 12 | −0.0018 −0.0199 0.0000 | 2.82 | 19.273 | 15 |
| 228 | O 12 | −0.0050 −0.0069 −0.0181 | 3.63 | 16.935 | 14 |
| 229 | O 13 | −0.0200 0.0000 0.0000 | 3.48 | 22.474 | 14 |
| 230 | O 13 | −0.0018 −0.0199 0.0000 | 3.26 | 8.290 | 15 |
| 231 | O 13 | −0.0050 −0.0069 −0.0181 | 0.86 | 7.109 | 13 |
| 232 | O 14 | −0.0200 0.0000 0.0000 | 1.18 | 7.036 | 14 |
| 233 | O 14 | −0.0018 −0.0199 0.0000 | 2.97 | 13.188 | 14 |
| 234 | O 14 | −0.0050 −0.0069 −0.0181 | 2.81 | 14.293 | 13 |
| 235 | O 15 | −0.0200 0.0000 0.0000 | 3.13 | 16.851 | 14 |
| 236 | O 15 | −0.0018 −0.0199 0.0000 | 0.02 | 4.087 | 14 |
| 237 | O 15 | −0.0050 −0.0069 −0.0181 | 2.42 | 14.196 | 14 |
| 238 | O 16 | −0.0200 0.0000 0.0000 | 0.47 | 4.794 | 15 |
| 239 | O 16 | −0.0018 −0.0199 0.0000 | 2.88 | 14.629 | 13 |
| 240 | O 16 | −0.0050 −0.0069 −0.0181 | 2.95 | 16.439 | 14 |
| 241 | O 17 | −0.0200 0.0000 0.0000 | 1.83 | 6.858 | 14 |
| 242 | O 17 | −0.0018 −0.0199 0.0000 | 1.75 | 5.802 | 15 |
| 243 | O 17 | −0.0050 −0.0069 −0.0181 | 4.24 | 15.453 | 13 |
| 244 | O 18 | −0.0200 0.0000 0.0000 | 0.62 | 8.465 | 13 |
| 245 | O 18 | −0.0018 −0.0199 0.0000 | 1.89 | 25.821 | 13 |
| 246 | O 18 | −0.0050 −0.0069 −0.0181 | 1.04 | 6.235 | 13 |
| 247 | O 19 | −0.0200 0.0000 0.0000 | 3.59 | 19.483 | 13 |
| 248 | O 19 | −0.0018 −0.0199 0.0000 | 1.38 | 9.421 | 13 |
| 249 | O 19 | −0.0050 −0.0069 −0.0181 | 1.83 | 11.727 | 13 |
| 250 | O 20 | −0.0200 0.0000 0.0000 | 3.41 | 15.689 | 14 |
| 251 | O 20 | −0.0018 −0.0199 0.0000 | −0.08 | 3.430 | 13 |
| 252 | O 20 | −0.0050 −0.0069 −0.0181 | 1.30 | 12.781 | 15 |
| 253 | O 21 | −0.0200 0.0000 0.0000 | 2.61 | 9.092 | 13 |
| 254 | O 21 | −0.0018 −0.0199 0.0000 | 1.88 | 22.837 | 15 |
| 255 | O 21 | −0.0050 −0.0069 −0.0181 | 2.56 | 14.405 | 14 |
| 256 | O 22 | −0.0200 0.0000 0.0000 | 3.23 | 16.642 | 13 |
| 257 | O 22 | −0.0018 −0.0199 0.0000 | 0.99 | 6.546 | 14 |
| 258 | O 22 | −0.0050 −0.0069 −0.0181 | −0.01 | 12.365 | 14 |
| 259 | O 23 | −0.0200 0.0000 0.0000 | 1.52 | 3.048 | 14 |
| 260 | O 23 | −0.0018 −0.0199 0.0000 | 6.62 | 24.516 | 15 |
| 261 | O 23 | −0.0050 −0.0069 −0.0181 | 4.11 | 10.780 | 14 |
| 262 | O 24 | −0.0200 0.0000 0.0000 | 3.99 | 18.928 | 15 |
| 263 | O 24 | −0.0018 −0.0199 0.0000 | 0.83 | 3.275 | 14 |
| 264 | O 24 | −0.0050 −0.0069 −0.0181 | 2.52 | 11.950 | 13 |
| 265 | O 25 | −0.0200 0.0000 0.0000 | 1.99 | 9.179 | 15 |
| 266 | O 25 | −0.0018 −0.0199 0.0000 | 5.74 | 20.350 | 14 |
| 267 | O 25 | −0.0050 −0.0069 −0.0181 | 1.61 | 10.926 | 13 |
| 268 | O 26 | −0.0200 0.0000 0.0000 | 0.26 | 5.395 | 15 |
| 269 | O 26 | −0.0018 −0.0199 0.0000 | 7.61 | 26.208 | 14 |
| 270 | O 26 | −0.0050 −0.0069 −0.0181 | 1.40 | 6.396 | 13 |
| 271 | O 27 | −0.0200 0.0000 0.0000 | 5.04 | 23.140 | 13 |
| 272 | O 27 | −0.0018 −0.0199 0.0000 | 1.64 | 7.072 | 13 |
| 273 | O 27 | −0.0050 −0.0069 −0.0181 | 2.17 | 11.189 | 13 |
| 274 | O 28 | −0.0200 0.0000 0.0000 | 3.17 | 11.064 | 15 |
| 275 | O 28 | −0.0018 −0.0199 0.0000 | 2.36 | 9.432 | 13 |
| 276 | O 28 | −0.0050 −0.0069 −0.0181 | 1.32 | 9.831 | 14 |
| 277 | O 29 | −0.0200 0.0000 0.0000 | 2.03 | 12.702 | 13 |
| 278 | O 29 | −0.0018 −0.0199 0.0000 | 2.95 | 19.467 | 14 |
| 279 | O 29 | −0.0050 −0.0069 −0.0181 | 3.36 | 14.564 | 14 |
| 280 | O 30 | −0.0200 0.0000 0.0000 | 1.54 | 15.002 | 15 |
| 281 | O 30 | −0.0018 −0.0199 0.0000 | 1.55 | 5.157 | 14 |
| 282 | O 30 | −0.0050 −0.0069 −0.0181 | 0.87 | 8.649 | 14 |
| 283 | O 31 | −0.0200 0.0000 0.0000 | 2.77 | 15.684 | 13 |
| 284 | O 31 | −0.0018 −0.0199 0.0000 | 1.70 | 3.337 | 14 |
| 285 | O 31 | −0.0050 −0.0069 −0.0181 | 4.73 | 13.303 | 14 |
| 286 | O 32 | −0.0200 0.0000 0.0000 | 2.66 | 15.036 | 14 |
| 287 | O 32 | −0.0018 −0.0199 0.0000 | 3.02 | 9.866 | 13 |
| 288 | O 32 | −0.0050 −0.0069 −0.0181 | 4.57 | 14.153 | 15 |
| 289 | O 33 | −0.0200 0.0000 0.0000 | 2.78 | 10.673 | 13 |
| 290 | O 33 | −0.0018 −0.0199 0.0000 | 2.16 | 10.042 | 14 |
| 291 | O 33 | −0.0050 −0.0069 −0.0181 | 2.78 | 19.069 | 14 |
| 292 | O 34 | −0.0200 0.0000 0.0000 | 1.57 | 5.974 | 14 |
| 293 | O 34 | −0.0018 −0.0199 0.0000 | 2.46 | 14.832 | 13 |
| 294 | O 34 | −0.0050 −0.0069 −0.0181 | 1.55 | 9.744 | 13 |
| 295 | O 35 | −0.0200 0.0000 0.0000 | 0.93 | 3.860 | 14 |
| 296 | O 35 | −0.0018 −0.0199 0.0000 | 6.04 | 27.417 | 13 |
| 297 | O 35 | −0.0050 −0.0069 −0.0181 | 1.92 | 8.539 | 13 |
| 298 | O 36 | −0.0200 0.0000 0.0000 | 3.68 | 15.406 | 15 |
| 299 | O 36 | −0.0018 −0.0199 0.0000 | 0.50 | 4.708 | 13 |
| 300 | O 36 | −0.0050 −0.0069 −0.0181 | 4.08 | 17.068 | 14 |
| 301 | O 37 | −0.0200 0.0000 0.0000 | 1.07 | 5.755 | 14 |
| 302 | O 37 | −0.0018 −0.0199 0.0000 | 2.70 | 18.418 | 15 |
| 303 | O 37 | −0.0050 −0.0069 −0.0181 | 2.57 | 10.365 | 14 |
| 304 | O 38 | −0.0200 0.0000 0.0000 | 4.68 | 22.693 | 13 |
| 305 | O 38 | −0.0018 −0.0199 0.0000 | −0.06 | 3.740 | 13 |
| 306 | O 38 | −0.0050 −0.0069 −0.0181 | 2.04 | 11.099 | 14 |
| 307 | Zn 39 | −0.0200 0.0000 0.0000 | 3.26 | 15.498 | 14 |
| 308 | Zn 39 | −0.0018 −0.0199 0.0000 | 1.35 | 9.077 | 14 |
| 309 | Zn 39 | −0.0050 −0.0069 −0.0181 | 2.02 | 12.083 | 14 |
| 310 | Zn 40 | −0.0200 0.0000 0.0000 | 1.73 | 9.682 | 14 |
| 311 | Zn 40 | −0.0018 −0.0199 0.0000 | 2.77 | 14.886 | 15 |
| 312 | Zn 40 | −0.0050 −0.0069 −0.0181 | 1.43 | 7.915 | 15 |
| 313 | Sb 41 | −0.0200 0.0000 0.0000 | 3.25 | 14.722 | 13 |
| 314 | Sb 41 | −0.0018 −0.0199 0.0000 | 2.52 | 22.160 | 13 |
| 315 | Sb 41 | −0.0050 −0.0069 −0.0181 | 4.53 | 20.433 | 17 |
| 316 | Sb 42 | −0.0200 0.0000 0.0000 | 4.86 | 21.584 | 15 |
| 317 | Sb 42 | −0.0018 −0.0199 0.0000 | 3.12 | 15.828 | 13 |
| 318 | Sb 42 | −0.0050 −0.0069 −0.0181 | 5.38 | 17.230 | 14 |
| 319 | Sb 43 | −0.0200 0.0000 0.0000 | 5.03 | 22.017 | 14 |
| 320 | Sb 43 | −0.0018 −0.0199 0.0000 | 2.74 | 14.339 | 13 |
| 321 | Sb 43 | −0.0050 −0.0069 −0.0181 | 4.18 | 20.027 | 14 |
| 322 | Sb 44 | −0.0200 0.0000 0.0000 | 3.06 | 15.706 | 13 |
| 323 | Sb 44 | −0.0018 −0.0199 0.0000 | 5.60 | 22.107 | 15 |
| 324 | Sb 44 | −0.0050 −0.0069 −0.0181 | 2.10 | 18.368 | 13 |
| 325 | Sb 45 | −0.0200 0.0000 0.0000 | 3.37 | 15.150 | 13 |
| 326 | Sb 45 | −0.0018 −0.0199 0.0000 | 5.55 | 25.098 | 14 |
| 327 | Sb 45 | −0.0050 −0.0069 −0.0181 | 5.47 | 23.377 | 13 |
| 328 | Sb 46 | −0.0200 0.0000 0.0000 | 3.60 | 14.212 | 14 |
| 329 | Sb 46 | −0.0018 −0.0199 0.0000 | 3.35 | 19.246 | 14 |
| 330 | Sb 46 | −0.0050 −0.0069 −0.0181 | 4.13 | 18.808 | 14 |
| 331 | Sb 47 | −0.0200 0.0000 0.0000 | 2.41 | 12.214 | 15 |
| 332 | Sb 47 | −0.0018 −0.0199 0.0000 | 3.18 | 21.723 | 14 |
| 333 | Sb 47 | −0.0050 −0.0069 −0.0181 | 3.89 | 19.556 | 14 |
| 334 | Sb 48 | −0.0200 0.0000 0.0000 | 3.40 | 19.308 | 13 |
| 335 | Sb 48 | −0.0018 −0.0199 0.0000 | 2.70 | 18.123 | 13 |
| 336 | Sb 48 | −0.0050 −0.0069 −0.0181 | 3.68 | 21.304 | 14 |
| 337 | Sb 49 | −0.0200 0.0000 0.0000 | 1.98 | 10.990 | 14 |
| 338 | Sb 49 | −0.0018 −0.0199 0.0000 | 7.32 | 19.798 | 14 |
| 339 | Sb 49 | −0.0050 −0.0069 −0.0181 | 5.21 | 21.363 | 15 |
| 340 | Sb 50 | −0.0200 0.0000 0.0000 | 3.71 | 17.245 | 15 |
| 341 | Sb 50 | −0.0018 −0.0199 0.0000 | 3.58 | 19.140 | 13 |
| 342 | Sb 50 | −0.0050 −0.0069 −0.0181 | 3.77 | 15.379 | 15 |
| 343 | Sb 51 | −0.0200 0.0000 0.0000 | 3.01 | 16.414 | 14 |
| 344 | Sb 51 | −0.0018 −0.0199 0.0000 | 4.97 | 17.371 | 14 |
| 345 | Sb 51 | −0.0050 −0.0069 −0.0181 | 3.49 | 15.493 | 14 |
| 346 | Sb 52 | −0.0200 0.0000 0.0000 | 4.42 | 22.726 | 14 |
| 347 | Sb 52 | −0.0018 −0.0199 0.0000 | 5.13 | 24.556 | 14 |
| 348 | Sb 52 | −0.0050 −0.0069 −0.0181 | 4.11 | 14.718 | 14 |
| 349 | Sb 53 | −0.0200 0.0000 0.0000 | 4.91 | 21.471 | 16 |
| 350 | Sb 53 | −0.0018 −0.0199 0.0000 | 0.34 | 23.346 | 13 |
| 351 | Sb 53 | −0.0050 −0.0069 −0.0181 | 3.20 | 19.175 | 14 |
| 352 | Sb 54 | −0.0200 0.0000 0.0000 | 4.51 | 19.529 | 15 |
| 353 | Sb 54 | −0.0018 −0.0199 0.0000 | 2.11 | 19.583 | 14 |
| 354 | Sb 54 | −0.0050 −0.0069 −0.0181 | 4.77 | 16.086 | 15 |
| 355 | Sb 55 | −0.0200 0.0000 0.0000 | 3.19 | 17.609 | 15 |
| 356 | Sb 55 | −0.0018 −0.0199 0.0000 | 2.95 | 15.830 | 14 |
| 357 | Sb 55 | −0.0050 −0.0069 −0.0181 | 2.87 | 19.980 | 14 |
| 358 | Sb 56 | −0.0200 0.0000 0.0000 | 3.27 | 16.192 | 15 |
| 359 | Sb 56 | −0.0018 −0.0199 0.0000 | 7.17 | 23.503 | 15 |
| 360 | Sb 56 | −0.0050 −0.0069 −0.0181 | 3.35 | 18.774 | 13 |
| 361 | Sb 57 | −0.0200 0.0000 0.0000 | 3.85 | 23.805 | 13 |
| 362 | Sb 57 | −0.0018 −0.0199 0.0000 | 4.36 | 19.713 | 14 |
| 363 | Sb 57 | −0.0050 −0.0069 −0.0181 | 3.49 | 16.085 | 13 |
| 364 | Sb 58 | −0.0200 0.0000 0.0000 | 1.76 | 16.244 | 15 |
| 365 | Sb 58 | −0.0018 −0.0199 0.0000 | 4.85 | 26.084 | 14 |
| 366 | Sb 58 | −0.0050 −0.0069 −0.0181 | 3.86 | 14.471 | 14 |
| 367 | Sb 59 | −0.0200 0.0000 0.0000 | 3.41 | 16.738 | 13 |
| 368 | Sb 59 | −0.0018 −0.0199 0.0000 | 2.57 | 11.627 | 14 |
| 369 | Sb 59 | −0.0050 −0.0069 −0.0181 | 3.71 | 18.337 | 13 |
| 370 | Sb 60 | −0.0200 0.0000 0.0000 | 3.41 | 14.876 | 14 |
| 371 | Sb 60 | −0.0018 −0.0199 0.0000 | 4.55 | 24.352 | 14 |
| 372 | Sb 60 | −0.0050 −0.0069 −0.0181 | 3.63 | 19.103 | 13 |
| 373 | Sb 61 | −0.0200 0.0000 0.0000 | 3.53 | 21.302 | 13 |
| 374 | Sb 61 | −0.0018 −0.0199 0.0000 | 3.12 | 18.966 | 13 |
| 375 | Sb 61 | −0.0050 −0.0069 −0.0181 | 3.60 | 22.075 | 13 |
| 376 | Sb 62 | −0.0200 0.0000 0.0000 | 4.58 | 17.516 | 13 |
| 377 | Sb 62 | −0.0018 −0.0199 0.0000 | 4.25 | 19.110 | 14 |
| 378 | Sb 62 | −0.0050 −0.0069 −0.0181 | 1.88 | 14.520 | 14 |
| 379 | Sb 63 | −0.0200 0.0000 0.0000 | 2.41 | 16.318 | 14 |
| 380 | Sb 63 | −0.0018 −0.0199 0.0000 | 2.76 | 14.424 | 14 |
| 381 | Sb 63 | −0.0050 −0.0069 −0.0181 | 3.12 | 15.195 | 13 |
| 382 | Sb 64 | −0.0200 0.0000 0.0000 | 3.55 | 19.182 | 14 |
| 383 | Sb 64 | −0.0018 −0.0199 0.0000 | 3.54 | 18.232 | 15 |
| 384 | Sb 64 | −0.0050 −0.0069 −0.0181 | 2.35 | 14.091 | 15 |

## The run that the report quotes

```
DAV:   7    -0.933451930698E+03   -0.40339E-03   -0.62715E-03  1456   0.666E-01    0.851E-02
DAV:   8    -0.933451982289E+03   -0.51590E-04   -0.16781E-03  1424   0.388E-01    0.318E-02
DAV:   9    -0.933451992432E+03   -0.10143E-04   -0.50378E-04  1360   0.257E-01    0.272E-02
DAV:  10    -0.933451949302E+03    0.43130E-04   -0.24189E-04  1136   0.135E-01    0.108E-02
DAV:  11    -0.933451961476E+03   -0.12174E-04   -0.13075E-04  1080   0.752E-02    0.764E-03
DAV:  12    -0.933451956071E+03    0.54050E-05   -0.43271E-05   888   0.525E-02    0.241E-03
DAV:  13    -0.933451954716E+03    0.13543E-05   -0.15835E-05   736   0.322E-02
   1 F= -.93345195E+03 E0= -.93345195E+03  d E =-.786332E-25
```

```
  FREE ENERGIE OF THE ION-ELECTRON SYSTEM (eV)
  ---------------------------------------------------
  free  energy   TOTEN  =      -933.45195472 eV

  energy  without entropy=     -933.45195472  energy(sigma->0) =     -933.45195472
 POSITION                                       TOTAL-FORCE (eV/Angst)
 -----------------------------------------------------------------------------------
      9.18854      5.35352      6.37496        -0.001212     -0.015477     -0.010541
     11.63572      4.96042      6.66311        -0.025125      0.039223      0.026335
      5.11733      5.12896      7.62346        -0.006108     -0.004364     -0.113827
      5.03035     12.08624      6.46157         0.052663     -0.010765      0.060486
      9.80483     11.52979      5.36938        -0.013311     -0.023467     -0.006383
      8.73104     10.71525      2.42499         0.018720      0.063850     -0.054718
      2.39583      9.58133      5.20306         0.011107      0.033960     -0.052801
     10.81599      8.44184      2.35857         0.008837     -0.001734      0.014752
      7.82328      9.85753      6.72977         0.082636      0.055964     -0.091196
      7.85450      8.29908      2.59849        -0.052954     -0.024657      0.013661
      9.12544      6.41938      3.73800         0.044849      0.048127      0.015419
     11.31043      7.07201      4.91172        -0.059299     -0.045564      0.045165
      4.43540      7.51890      5.61117        -0.049499      0.084367     -0.049562
      5.23196      9.29596      7.61349        -0.013612      0.018793     -0.009487
      7.56727      5.29345      8.40887        -0.009126     -0.037031     -0.006744
      4.41423      4.16956      4.77064        -0.022929      0.003480     -0.022921
     11.86238      3.51354      9.09212        -0.002344      0.040502      0.000518
      7.08565      7.34862      6.59235        -0.053827     -0.156573      0.063986
      6.20294      5.96421      3.29365        -0.014868     -0.025124     -0.016456
      9.94994      2.57446      1.04204         0.017683     -0.026023     -0.055745
     12.95403      9.13061     10.56016         0.063046     -0.063765      0.037745
      3.30752      1.58337      3.76393        -0.007012     -0.013792     -0.131711
      3.26437     10.20058      1.29146         0.048790      0.083568      0.066663
     11.32954     13.79314     11.30399        -0.033770      0.014196      0.016195
     10.47333     12.87964      7.94340         0.003213      0.074632     -0.063681
     13.32107     11.70542     11.00371         0.036008     -0.432491      0.065492
      2.96847     10.78962      7.96874         0.022006      0.006341     -0.012346
      5.95974      7.71200      0.95023         0.043318      0.014211     -0.058569
      9.82814     10.47588      8.08128        -0.026435     -0.044178      0.047831
     10.33207      8.21098      9.68359        -0.075033      0.034742     -0.037601
      7.57996      3.14088      0.66221        -0.016515      0.055093      0.097584
      5.99000      9.79613     10.67746        -0.046355      0.062672      0.104753
      3.17800      7.40363      0.89732         0.030194     -0.005640     -0.070917
      5.30403      3.25399      2.55678         0.017033     -0.026650     -0.017265
      5.43961      6.70910     10.06009         0.006646      0.028598      0.001769
     10.44506      1.78020      3.29465         0.030578     -0.024186      0.035731
      5.41912      5.18608      0.52898        -0.007037     -0.046769      0.047613
      7.88260      8.56912      9.26301         0.011831     -0.038719      0.006141
      3.75481      4.19775      6.64827         0.000888     -0.019069     -0.006828
      5.93361      8.35925      9.27983        -0.014979     -0.019029     -0.010171
     11.85409     11.54017      5.25460         0.016107     -0.094017      0.058474
      7.12956      9.85984      1.55342         0.033837     -0.001925      0.082064
      2.72451      8.00588      6.38037         0.028386     -0.011558      0.009486
     10.43908      5.27123      4.80779        -0.002320      0.054848     -0.101130
      5.88905      4.95026      9.43728         0.012228      0.018165      0.037203
      9.56699      8.37104      3.89577         0.036405     -0.020682      0.019078
     10.31422      4.86702      8.16602         0.011648     -0.059954      0.036730
      3.18355      8.62017      2.48398        -0.022885     -0.040866     -0.002396
      7.02517      5.37551      6.46928        -0.011021      0.164783     -0.009190
      6.01635      8.78746      5.79568         0.014217     -0.011201      0.035795
      9.12315      8.57077      7.75258        -0.010080      0.073226     -0.006933
      4.51877      5.02496      2.93020        -0.007876      0.011192      0.063178
     13.29217     13.65111     11.01274         0.060514      0.094930      0.044336
      8.68993     11.70498      6.92995         0.030426     -0.089464      0.113453
      1.31891      5.79339      0.55701        -0.071386      0.142868     -0.147789
     12.15577      7.36179     10.52732        -0.004637      0.095862     -0.074179
      5.03272      2.27663      4.38013        -0.040018      0.020659      0.018101
      2.27706      2.18138      1.92751        -0.075739     -0.014829      0.077806
     11.28573     11.52090      9.24734         0.007248      0.032476     -0.002110
      8.55190      2.66590      2.51609         0.018344     -0.021800     -0.008142
      4.87875     11.21286      8.20920        -0.036592     -0.021650     -0.034005
      8.88377      7.71643     10.99185         0.053133      0.010511     -0.079455
      7.73723     11.12257     10.96348        -0.027550      0.008518      0.020236
      7.34049      6.48347      1.78219        -0.011087      0.002654     -0.018981
 -----------------------------------------------------------------------------------
    total drift:                               -0.002285      0.000816     -0.008598
```

## Frequencies at the wave vectors that the supercell holds, in THz

Further known sources of error: the phonons' missing dipole–dipole term; the mesh of k-points or wave vectors.
